# The study of a defect for S3: Cs3ReS3F

Its self-consistent runs, the preliminary ones and those for corrections included. Energies and band edges depend on the cutoff and k-points, and different programs and functionals share no zero. A gap that is reported also takes in k-points off these meshes
| Program | Functional | Cutoff (eV) | Cell | Å³/atom | k-points | Energy (eV) | Band edges on its mesh (eV) | Pressure (GPa) | Largest force (eV/Å) |
| --- | --- | --- | --- | --- | --- | --- | --- | --- | --- |
| Our DFT code | r2scan+rvv10 | 500 | Cs6Re2S6F2 | 30.094 | 10 | −62926.53048 | 5.8111 7.1846 | −0.045 | 0.0459 |
| Our DFT code | r2scan+rvv10 | 500 | Cs6Re2S6F2 | 30.034 | 10 | −62926.53076 | 5.8251 7.2000 | 0.000 | 0.0059 |
| Our DFT code | r2scan+rvv10 | 500 | Cs6Re2S6F2 | 30.034 | 32 | −62926.53078 | 5.8384 7.0956 | 0.000 | 0.0059 |
| Our DFT code | r2scan (the frozen core as stored) | 500 | Cs6Re2S6F2 | 30.034 | 10 | −62949.64700 | 5.8510 7.2417 | 0.808 | 0.0403 |
| Our DFT code | r2scan (the frozen core as stored) | 500 | Cs6Re2S6F2 | 30.034 | 32 | −62949.64701 | 5.8643 7.1390 | 0.808 | 0.0401 |
| Our DFT code | r2scan (the frozen core as stored) | 500 | Cs6Re2S6F2 | 30.034 | 32 | −62949.64701 | 5.8643 7.1390 |  |  |
| Our DFT code | hse06 (the frozen core as stored) | 500 | Cs6Re2S6F2 | 30.034 | 10 | −62839.63427 | 5.4830 7.4438 |  |  |
| Our DFT code | r2scan (the frozen core as stored) | 500 | Cs6Re2S6F2 | 30.034 | 17 | −62949.64702 | 5.8655 7.2417 | 0.808 | 0.0400 |
| VASP | r2scan | 420 | Cs6Re2S6F2 | 30.034 | 17 | −332.98301 |  | 0.461 | 0.4801 |
| VASP | r2scan+rvv10 | 420 | Cs6Re2S6F2 | 30.034 | 17 | −328.92724 |  | −0.285 | 0.4616 |
| Our DFT code | r2scan | 500 | Cs6Re2S6F2 | 30.034 | 10 | −62949.65468 | 5.8529 7.2434 | 0.829 | 0.0295 |
| Our DFT code | r2scan | 500 | Cs6Re2S6F2 | 30.034 | 32 | −62949.65469 | 5.8662 7.1406 | 0.829 | 0.0293 |
| Our DFT code | r2scan | 500 | Cs6Re2S6F2 | 30.034 | 10 | −62949.65468 | 5.8529 7.2434 |  |  |
| Our DFT code | r2scan | 500 | Cs6Re2S6F2 | 30.034 | 17 | −62949.65468 | 5.8647 7.2434 |  |  |
| VASP | r2scan+rvv10 | 420 | Ba1 | 65.100 | 47 | −26.19049 |  | −0.203 | 0.0000 |
| VASP | r2scan+rvv10 | 420 | Cs1 | 123.293 | 29 | −24.56278 |  | −0.104 | 0.0000 |
| VASP | r2scan+rvv10 | 420 | F2 | 764.940 | 1 | −5.53649 |  | −0.132 | 0.5779 |
| VASP | r2scan+rvv10 | 420 | Re2 | 14.697 | 135 | −104.69374 |  | −1.266 | 0.0000 |
| Our DFT code | r2scan+rvv10 (spin) | 500 | Cs1F1 | 27.188 | 16 | −6495.95025 | 2.5202 8.5306 | −0.870 | 0.0000 |
| Our DFT code | r2scan+rvv10 | 500 | Cs1F1 | 26.314 | 10 | −6495.95519 | 2.7762 8.9655 | −0.000 | 0.0000 |
| Our DFT code | r2scan+rvv10 | 500 | Cs1F1 | 26.314 | 35 | −6495.95516 | 2.8086 8.9555 | −0.000 | 0.0000 |
| Our DFT code | r2scan+rvv10 (spin) | 500 | Cs4S4 | 35.303 | 12 | −26364.82484 | 5.2124 7.3691 | −0.763 | 0.0419 |
| Our DFT code | r2scan+rvv10 | 500 | Cs4S4 | 33.642 | 10 | −26364.85538 | 5.6507 7.7942 | 0.031 | 0.0217 |
| Our DFT code | r2scan+rvv10 | 500 | Cs4S4 | 33.642 | 36 | −26364.85586 | 5.6505 7.7639 | 0.030 | 0.0216 |
| Our DFT code | r2scan+rvv10 (spin) | 500 | Cs10Re6S14 | 31.865 | 7 | −134810.44925 | 6.1968 7.9729 | −1.032 | 0.3460 |
| Our DFT code | r2scan+rvv10 | 500 | Cs10Re6S14 | 30.445 | 6 | −134810.61459 | 6.6402 8.5022 | 0.008 | 0.0081 |
| Our DFT code | r2scan+rvv10 | 500 | Cs10Re6S14 | 30.445 | 26 | −134810.61863 | 6.6564 8.5021 | 0.006 | 0.0088 |
| Our DFT code | r2scan+rvv10 (spin) | 500 | Cs8Re4S16 | 33.968 | 6 | −103492.82265 |  | −0.466 | 0.2310 |
| Our DFT code | r2scan+rvv10 (spin) | 500 | Cs8Re4S16 | 32.133 | 10 | −103493.00064 |  | 0.001 | 0.0123 |
| Our DFT code | r2scan+rvv10 | 420 | Cs8Re4S16 | 32.133 | 16 | −103492.58655 |  | −0.217 | 0.0797 |
| Our DFT code | r2scan+rvv10 (spin) | 420 | Cs8Re4S16 | 32.133 | 16 | −103492.97433 |  | 0.007 | 0.0192 |
| Our DFT code | r2scan+rvv10 (spin) | 420 | Cs8Re4S16 | 32.133 | 16 | −103492.91247 |  | −0.019 | 0.0414 |
| Our DFT code | r2scan+rvv10 (spin) | 420 | Cs8Re4S16 | 32.133 | 16 | −103492.90359 |  | −0.005 | 0.0332 |
| Our DFT code | r2scan+rvv10 (spin) | 420 | Cs8Re4S16 | 32.133 | 20 | −103492.89552 |  | −0.011 | 0.0302 |
| Our DFT code | r2scan+rvv10 (spin) | 500 | Cs8Re4S16 | 32.133 | 28 | −103493.00006 |  | 0.004 | 0.0178 |
| Our DFT code | r2scan+rvv10 (spin) | 500 | Ba1F2 | 19.762 | 16 | −7587.83441 | 2.6163 9.8850 | −0.807 | 0.0000 |
| Our DFT code | r2scan+rvv10 | 500 | Ba1F2 | 19.507 | 10 | −7587.83640 | 2.7554 10.0609 | 0.001 | 0.0000 |
| Our DFT code | r2scan+rvv10 | 500 | Ba1F2 | 19.507 | 35 | −7587.83636 | 2.7632 10.0609 | 0.001 | 0.0000 |

Its other runs
| Program | Run | Functional | Cutoff or basis | Atoms | k-mesh | Charge | Energy (eV) | Levels round the gap (eV) |
| --- | --- | --- | --- | --- | --- | --- | --- | --- |
| VASP | supercell | pbesol | 300 eV | 48 | one point |  | −249.78371 | 1.796 1.930 3.173 3.397 |
| VASP | supercell | pbesol | 300 eV | 48 | one point | +1 | −254.99998 | 1.817 1.964 3.109 3.377 |
| VASP | supercell | pbesol | 300 eV | 48 | one point | +1 | −254.76408 | 1.824 1.967 3.140 3.377 |
| VASP | supercell | pbesol | 300 eV | 48 | one point | +1 | −255.49657 | 1.749 1.911 3.118 3.392 |
| VASP | supercell | pbesol | 300 eV | 48 | one point | -1 | −249.26645 | 1.922 3.097 3.372 3.461 |
| VASP | supercell | pbesol | 300 eV | 48 | one point | -1 | −249.26586 | 1.925 3.096 3.373 3.462 |
| VASP | supercell | pbesol | 300 eV | 48 | one point | -1 | −249.26485 | 1.926 3.096 3.373 3.460 |
| VASP | supercell | pbesol | 300 eV | 48 | one point | -1 | −249.26665 | 1.928 3.094 3.372 3.460 |
| VASP | supercell | pbesol | 300 eV | 48 | one point | -1 | −249.26606 | 1.922 3.097 3.372 3.460 |
| VASP | supercell | pbesol | 300 eV | 48 | one point |  | −252.40406 | 1.892 3.064 3.353 3.436; 1.777 1.915 3.165 3.411 |
| VASP | supercell | pbesol | 300 eV | 48 | one point |  | −252.40314 | 1.893 3.069 3.357 3.437; 1.778 1.916 3.169 3.414 |
| VASP | supercell | r2scan+rvv10 | 420 eV | 48 | one point |  | −986.82569 | 1.682 1.835 3.238 3.440 |
| VASP | supercell | r2scan+rvv10 | 420 eV | 48 | one point | +1 | −993.04839 | 1.648 1.827 3.184 3.451 |
| VASP | supercell | r2scan+rvv10 | 420 eV | 48 | one point | -1 | −986.73261 | 1.835 3.137 3.398 3.501 |
| VASP | supercell | r2scan+rvv10 | 420 eV | 48 | one point |  | −989.93238 | 1.803 3.048 3.381 3.456; 1.678 1.840 3.261 3.476 |
| VASP | supercell | pbesol | 300 eV | 48 | one point |  | −249.77200 | 1.801 1.946 3.172 3.400 |
